# A comparison of methods: Sc2Ti3Si3H30 (part 1 of 2)

The nominal charges in Sc2Ti3Si3H30 are Sc +3, Ti +4, Si +4 and H -1.

VASP's OUTCAR for polymorph F3, relaxed in r2SCAN+D3(BJ)
  FREE ENERGIE OF THE ION-ELECTRON SYSTEM (eV)
  ---------------------------------------------------
  free  energy   TOTEN  =      -211.71701819 eV
  energy  without entropy=     -211.69653634  energy(sigma->0) =     -211.70677727
 Edisp (eV)   -2.09371
  in kB      -6.46647    -6.19100    -6.33011     0.07234    -0.03978    -0.00503
  external pressure =       -6.33 kB  Pullay stress =        0.00 kB
 VOLUME and BASIS-vectors are now :
 -----------------------------------------------------------------------------
  energy-cutoff  :      600.00
  volume of cell :      423.92
      direct lattice vectors                 reciprocal lattice vectors
     3.214160918  0.000014004  0.000667455     0.311124294 -0.000100485 -0.005310793
     0.001749525  5.148944647  0.005069994     0.000000704  0.194221905 -0.007463618
     0.437575734  0.984379635 25.616046983    -0.000008107 -0.000038438  0.039039645
  length of vectors
     3.214160988  5.148947440 25.638688321     0.311169634  0.194365259  0.039039665

VASP's OUTCAR for polymorph F3, relaxed in r2SCAN+D4
  FREE ENERGIE OF THE ION-ELECTRON SYSTEM (eV)
  ---------------------------------------------------
  free  energy   TOTEN  =      -211.02180267 eV
  energy  without entropy=     -210.99980894  energy(sigma->0) =     -211.01080581
  Edisp (eV):   -1.38308
  in kB      -6.06650    -6.18582    -6.17031    -0.10116     0.01532     0.04772
  external pressure =       -6.14 kB  Pullay stress =        0.00 kB
 VOLUME and BASIS-vectors are now :
 -----------------------------------------------------------------------------
  energy-cutoff  :      600.00
  volume of cell :      430.49
      direct lattice vectors                 reciprocal lattice vectors
     3.225366656  0.001579646  0.000957949     0.310043974 -0.000250980 -0.005322495
     0.004265034  5.163243208  0.004975084    -0.000092652  0.193683952 -0.007428088
     0.444586155  0.991643700 25.851104924    -0.000011471 -0.000037265  0.038684693
  length of vectors
     3.225367185  5.163247366 25.873937464     0.310089757  0.193826361  0.038684713

VASP's OUTCAR for polymorph F3, relaxed in r2SCAN+rVV10
  FREE ENERGIE OF THE ION-ELECTRON SYSTEM (eV)
  ---------------------------------------------------
  free  energy   TOTEN  =      -207.04936035 eV
  energy  without entropy=     -207.02914903  energy(sigma->0) =     -207.03925469
  in kB      -6.15494    -6.34996    -6.33644    -0.01409    -0.05712    -0.02168
  external pressure =       -6.28 kB  Pullay stress =        0.00 kB
 VOLUME and BASIS-vectors are now :
 -----------------------------------------------------------------------------
  energy-cutoff  :      600.00
  volume of cell :      428.00
      direct lattice vectors                 reciprocal lattice vectors
     3.222277278  0.000874630 -0.000563148     0.310340424  0.000060411  0.005240313
    -0.000959474  5.162213530 -0.002688918    -0.000051270  0.193719250  0.007504981
    -0.434294094 -0.996978905 25.731142567     0.000006787  0.000020245  0.038864311
  length of vectors
     3.222277446  5.162214320 25.754111829     0.310384670  0.193864579  0.038864317

VASP's OUTCAR for polymorph S52, relaxed in r2SCAN+D3(BJ)
  FREE ENERGIE OF THE ION-ELECTRON SYSTEM (eV)
  ---------------------------------------------------
  free  energy   TOTEN  =      -211.68054387 eV
  energy  without entropy=     -211.65734223  energy(sigma->0) =     -211.66894305
 Edisp (eV)   -2.00381
  in kB      -5.89631    -6.33848    -6.41400    -0.01637    -0.31750     0.00906
  external pressure =       -6.22 kB  Pullay stress =        0.00 kB
 VOLUME and BASIS-vectors are now :
 -----------------------------------------------------------------------------
  energy-cutoff  :      600.00
  volume of cell :      443.35
      direct lattice vectors                 reciprocal lattice vectors
     3.139389247  0.000131020  0.000471746     0.318535519 -0.000236377 -0.014737992
     0.004848088  5.687396600  0.013564927    -0.000004521  0.175872114 -0.018757407
     1.151117548  2.648973574 24.836875785    -0.000006048 -0.000096050  0.040273237
  length of vectors
     3.139389285  5.687414843 25.004250266     0.318876373  0.176869559  0.040273352

VASP's OUTCAR for polymorph S52, relaxed in r2SCAN+D4
  FREE ENERGIE OF THE ION-ELECTRON SYSTEM (eV)
  ---------------------------------------------------
  free  energy   TOTEN  =      -211.00934638 eV
  energy  without entropy=     -210.98551084  energy(sigma->0) =     -210.99742861
  Edisp (eV):   -1.31885
  in kB      -6.01273    -6.19162    -5.88798    -0.00656    -0.21728     0.01970
  external pressure =       -6.03 kB  Pullay stress =        0.00 kB
 VOLUME and BASIS-vectors are now :
 -----------------------------------------------------------------------------
  energy-cutoff  :      600.00
  volume of cell :      449.80
      direct lattice vectors                 reciprocal lattice vectors
     3.149259884  0.000061834  0.000422580     0.317536894 -0.000244007 -0.014641096
     0.004819135  5.696771259  0.009575971    -0.000000923  0.175569656 -0.018814567
     1.158291741  2.687258015 25.076309104    -0.000005351 -0.000067041  0.039885708
  length of vectors
     3.149259913  5.696781346 25.246470520     0.317874347  0.176574891  0.039885765

VASP's OUTCAR for polymorph S52, relaxed in r2SCAN+rVV10
  FREE ENERGIE OF THE ION-ELECTRON SYSTEM (eV)
  ---------------------------------------------------
  free  energy   TOTEN  =      -207.03869882 eV
  energy  without entropy=     -207.01508727  energy(sigma->0) =     -207.02689304
  in kB      -5.10405    -5.39134    -6.76616     0.02035     0.52249     0.00886
  external pressure =       -5.75 kB  Pullay stress =        0.00 kB
 VOLUME and BASIS-vectors are now :
 -----------------------------------------------------------------------------
  energy-cutoff  :      600.00
  volume of cell :      447.40
      direct lattice vectors                 reciprocal lattice vectors
     3.148606246  0.000142978  0.001662414     0.317608421 -0.000227957 -0.014332563
     0.003697724  5.691847179 -0.008586482     0.000002044  0.175661257 -0.018978879
     1.128349591  2.696861409 24.961240679    -0.000021152  0.000060441  0.040056537
  length of vectors
     3.148606688  5.691854856 25.131847733     0.317931728  0.176683545  0.040056588

VASP's OUTCAR for polymorph S27, relaxed in r2SCAN+D3(BJ)
  FREE ENERGIE OF THE ION-ELECTRON SYSTEM (eV)
  ---------------------------------------------------
  free  energy   TOTEN  =      -211.79612205 eV
  energy  without entropy=     -211.76760810  energy(sigma->0) =     -211.78186508
 Edisp (eV)   -2.07900
  in kB      -6.10776    -6.20377    -6.35306     0.00466    -0.05306     0.02766
  external pressure =       -6.22 kB  Pullay stress =        0.00 kB
 VOLUME and BASIS-vectors are now :
 -----------------------------------------------------------------------------
  energy-cutoff  :      600.00
  volume of cell :      424.59
      direct lattice vectors                 reciprocal lattice vectors
     3.343366207  0.000313319  0.003552684     0.299109447 -0.000166058 -0.009109900
     0.002682525  4.856919574 -0.000456924    -0.000015104  0.205891455 -0.003944254
     0.796652175  0.500968956 26.147707117    -0.000040640  0.000003620  0.038245440
  length of vectors
     3.343368109  4.856920337 26.164636670     0.299248190  0.205929232  0.038245462

VASP's OUTCAR for polymorph S27, relaxed in r2SCAN+D4
  FREE ENERGIE OF THE ION-ELECTRON SYSTEM (eV)
  ---------------------------------------------------
  free  energy   TOTEN  =      -211.10487813 eV
  energy  without entropy=     -211.07551558  energy(sigma->0) =     -211.09019685
  Edisp (eV):   -1.37266
  in kB      -6.30759    -6.48171    -6.53580    -0.08668    -0.21393    -0.07703
  external pressure =       -6.44 kB  Pullay stress =        0.00 kB
 VOLUME and BASIS-vectors are now :
 -----------------------------------------------------------------------------
  energy-cutoff  :      600.00
  volume of cell :      429.95
      direct lattice vectors                 reciprocal lattice vectors
     3.353795997  0.000941126  0.001391411     0.298173334 -0.000219606 -0.008860682
     0.003601307  4.872666732  0.000423080    -0.000055948  0.205226815 -0.003957062
     0.782207259  0.507501382 26.309700564    -0.000015768 -0.000003289  0.038009327
  length of vectors
     3.353796418  4.872668081 26.326217913     0.298305041  0.205264968  0.038009330

VASP's OUTCAR for polymorph S27, relaxed in r2SCAN+rVV10
  FREE ENERGIE OF THE ION-ELECTRON SYSTEM (eV)
  ---------------------------------------------------
  free  energy   TOTEN  =      -207.12838797 eV
  energy  without entropy=     -207.09967105  energy(sigma->0) =     -207.11402951
  in kB      -6.22094    -6.10473    -6.44595     0.05157    -0.12469     0.00793
  external pressure =       -6.26 kB  Pullay stress =        0.00 kB
 VOLUME and BASIS-vectors are now :
 -----------------------------------------------------------------------------
  energy-cutoff  :      600.00
  volume of cell :      430.07
      direct lattice vectors                 reciprocal lattice vectors
     3.355590557  0.000029728  0.002303397     0.298015998 -0.000115693 -0.008536848
     0.002185425  4.873686251  0.010242935     0.000000592  0.205190876 -0.003509940
     0.753521341  0.449859087 26.298861035    -0.000026102 -0.000079908  0.038026575
  length of vectors
     3.355591348  4.873697505 26.313499565     0.298138266  0.205220894  0.038026668

VASP's OUTCAR for polymorph S28, relaxed in r2SCAN+D3(BJ)
  FREE ENERGIE OF THE ION-ELECTRON SYSTEM (eV)
  ---------------------------------------------------
  free  energy   TOTEN  =      -211.79313850 eV
  energy  without entropy=     -211.76278242  energy(sigma->0) =     -211.77796046
 Edisp (eV)   -2.08452
  in kB      -6.09118    -5.33516    -5.63571    -0.01549     0.11623     0.15294
  external pressure =       -5.69 kB  Pullay stress =        0.00 kB
 VOLUME and BASIS-vectors are now :
 -----------------------------------------------------------------------------
  energy-cutoff  :      600.00
  volume of cell :      423.87
      direct lattice vectors                 reciprocal lattice vectors
     3.333476860  0.000098033  0.000300408     0.299987804 -0.000203659 -0.007927069
     0.003270235  4.839193338 -0.000569283    -0.000004500  0.206643955 -0.017502607
     0.695852295  2.225599215 26.276285870    -0.000003430  0.000004479  0.038056840
  length of vectors
     3.333476875  4.839194477 26.379550819     0.300092589  0.207383860  0.038056841

VASP's OUTCAR for polymorph S28, relaxed in r2SCAN+D4
  FREE ENERGIE OF THE ION-ELECTRON SYSTEM (eV)
  ---------------------------------------------------
  free  energy   TOTEN  =      -211.10042494 eV
  energy  without entropy=     -211.06994382  energy(sigma->0) =     -211.08518438
  Edisp (eV):   -1.37748
  in kB      -6.16976    -5.46561    -5.69403    -0.02372     0.11510     0.04723
  external pressure =       -5.78 kB  Pullay stress =        0.00 kB
 VOLUME and BASIS-vectors are now :
 -----------------------------------------------------------------------------
  energy-cutoff  :      600.00
  volume of cell :      428.63
      direct lattice vectors                 reciprocal lattice vectors
     3.342531492  0.000093615  0.000032092     0.299174525 -0.000202584 -0.007858337
     0.003272313  4.852733545 -0.000521118    -0.000005604  0.206067557 -0.017406277
     0.695607202  2.232098225 26.424899508    -0.000000363  0.000004064  0.037842762
  length of vectors
     3.342531493  4.852734677 26.528125563     0.299277782  0.206801394  0.037842762

VASP's OUTCAR for polymorph S28, relaxed in r2SCAN+rVV10
  FREE ENERGIE OF THE ION-ELECTRON SYSTEM (eV)
  ---------------------------------------------------
  free  energy   TOTEN  =      -207.12443279 eV
  energy  without entropy=     -207.09410066  energy(sigma->0) =     -207.10926672
  in kB      -5.53709    -5.59190    -5.63928     0.00510    -0.17354    -0.01680
  external pressure =       -5.59 kB  Pullay stress =        0.00 kB
 VOLUME and BASIS-vectors are now :
 -----------------------------------------------------------------------------
  energy-cutoff  :      600.00
  volume of cell :      430.19
      direct lattice vectors                 reciprocal lattice vectors
     3.343454993  0.000147863  0.001354934     0.299094943 -0.000179351 -0.007715855
     0.002921784  4.857668080  0.000345446    -0.000002064  0.205861329 -0.017373085
     0.684648936  2.235348985 26.487552147    -0.000015300 -0.000002676  0.037754204
  length of vectors
     3.343455271  4.857668971 26.590523650     0.299194505  0.206593105  0.037754208

VASP's OUTCAR for polymorph S172, relaxed in r2SCAN+D3(BJ)
  FREE ENERGIE OF THE ION-ELECTRON SYSTEM (eV)
  ---------------------------------------------------
  free  energy   TOTEN  =      -211.46630936 eV
  energy  without entropy=     -211.44832521  energy(sigma->0) =     -211.45731728
 Edisp (eV)   -2.04164
  in kB      -5.71390    -6.19245    -6.03899    -0.02165    -0.07936    -0.03518
  external pressure =       -5.98 kB  Pullay stress =        0.00 kB
 VOLUME and BASIS-vectors are now :
 -----------------------------------------------------------------------------
  energy-cutoff  :      600.00
  volume of cell :      453.09
      direct lattice vectors                 reciprocal lattice vectors
     3.226865587  0.000127647  0.000943674     0.309900822 -0.000052038 -0.008785095
     0.000872244  5.052649124  0.000839751    -0.000004047  0.197918129 -0.012932034
     0.788102562  1.815833624 27.790153272    -0.000010523 -0.000005979  0.035984658
  length of vectors
     3.226865727  5.052649269 27.860563101     0.310025321  0.198340171  0.035984660

VASP's OUTCAR for polymorph S172, relaxed in r2SCAN+D4
  FREE ENERGIE OF THE ION-ELECTRON SYSTEM (eV)
  ---------------------------------------------------
  free  energy   TOTEN  =      -210.76728097 eV
  energy  without entropy=     -210.74944304  energy(sigma->0) =     -210.75836201
  Edisp (eV):   -1.32933
  in kB      -5.50593    -6.01658    -5.97044    -0.01701    -0.12393    -0.03946
  external pressure =       -5.83 kB  Pullay stress =        0.00 kB
 VOLUME and BASIS-vectors are now :
 -----------------------------------------------------------------------------
  energy-cutoff  :      600.00
  volume of cell :      458.91
      direct lattice vectors                 reciprocal lattice vectors
     3.237711953 -0.000080527  0.000915123     0.308862378 -0.000044283 -0.008103318
     0.000720965  5.064786722 -0.000197875     0.000008726  0.197441152 -0.013498711
     0.734489499  1.913254632 27.985012801    -0.000010100  0.000001398  0.035733582
  length of vectors
     3.237712083  5.064786777 28.059952951     0.308968662  0.197902056  0.035733583

VASP's OUTCAR for polymorph S172, relaxed in r2SCAN+rVV10
  FREE ENERGIE OF THE ION-ELECTRON SYSTEM (eV)
  ---------------------------------------------------
  free  energy   TOTEN  =      -206.79876845 eV
  energy  without entropy=     -206.78091854  energy(sigma->0) =     -206.78984350
  in kB      -6.13952    -5.78232    -5.73123    -0.00842     0.06656     0.01230
  external pressure =       -5.88 kB  Pullay stress =        0.00 kB
 VOLUME and BASIS-vectors are now :
 -----------------------------------------------------------------------------
  energy-cutoff  :      600.00
  volume of cell :      454.88
      direct lattice vectors                 reciprocal lattice vectors
     3.241793043  0.000168250  0.001652109     0.308475105 -0.000097144 -0.007526112
     0.001589772  5.066574723 -0.000237085    -0.000002813  0.197371321 -0.014581134
     0.676335550  2.046006597 27.694767629    -0.000018402  0.000001695  0.036108228
  length of vectors
     3.241793468  5.066574978 27.778475962     0.308566917  0.197909191  0.036108232

VASP's OUTCAR for polymorph S147, relaxed in r2SCAN+D3(BJ)
  FREE ENERGIE OF THE ION-ELECTRON SYSTEM (eV)
  ---------------------------------------------------
  free  energy   TOTEN  =      -211.46200350 eV
  energy  without entropy=     -211.44368169  energy(sigma->0) =     -211.45284260
 Edisp (eV)   -2.05504
  in kB      -6.02666    -6.04248    -6.02155     0.02773    -0.00052     0.01857
  external pressure =       -6.03 kB  Pullay stress =        0.00 kB
 VOLUME and BASIS-vectors are now :
 -----------------------------------------------------------------------------
  energy-cutoff  :      600.00
  volume of cell :      441.61
      direct lattice vectors                 reciprocal lattice vectors
     3.226578506 -0.000185039  0.000984004     0.309929313 -0.000107141 -0.011463228
     0.001821762  5.057807283  0.001981985     0.000015160  0.197719041 -0.012528851
     1.001505891  1.714728648 27.061515626    -0.000011271 -0.000014477  0.036954180
  length of vectors
     3.226578661  5.057807999 27.134276043     0.310141252  0.198115601  0.036954184

VASP's OUTCAR for polymorph S147, relaxed in r2SCAN+D4
  FREE ENERGIE OF THE ION-ELECTRON SYSTEM (eV)
  ---------------------------------------------------
  free  energy   TOTEN  =      -210.76054311 eV
  energy  without entropy=     -210.74237396  energy(sigma->0) =     -210.75145853
  Edisp (eV):   -1.33862
  in kB      -5.89897    -6.07526    -6.01857     0.02921    -0.01225    -0.00451
  external pressure =       -6.00 kB  Pullay stress =        0.00 kB
 VOLUME and BASIS-vectors are now :
 -----------------------------------------------------------------------------
  energy-cutoff  :      600.00
  volume of cell :      448.04
      direct lattice vectors                 reciprocal lattice vectors
     3.238401747 -0.000210518  0.000191406     0.308794951 -0.000089511 -0.011121461
     0.001495076  5.070334223  0.000703104     0.000013557  0.197227379 -0.012442866
     0.983245738  1.721417280 27.286634492    -0.000002166 -0.000005081  0.036648377
  length of vectors
     3.238401759  5.070334492 27.358553901     0.308995173  0.197619493  0.036648378

VASP's OUTCAR for polymorph S147, relaxed in r2SCAN+rVV10
  FREE ENERGIE OF THE ION-ELECTRON SYSTEM (eV)
  ---------------------------------------------------
  free  energy   TOTEN  =      -206.79471963 eV
  energy  without entropy=     -206.77474990  energy(sigma->0) =     -206.78473476
  in kB      -5.95089    -5.72305    -5.91977     0.05024     0.02452     0.00604
  external pressure =       -5.86 kB  Pullay stress =        0.00 kB
 VOLUME and BASIS-vectors are now :
 -----------------------------------------------------------------------------
  energy-cutoff  :      600.00
  volume of cell :      444.84
      direct lattice vectors                 reciprocal lattice vectors
     3.240428081 -0.000066679  0.000251674     0.308602066 -0.000153616 -0.011170684
     0.002548320  5.071165123  0.000662820     0.000005057  0.197195021 -0.012859916
     0.980778903  1.765374519 27.070785913    -0.000002869 -0.000004827  0.036940610
  length of vectors
     3.240428091  5.071165807 27.146011206     0.308804215  0.197613900  0.036940610

VASP's OUTCAR for polymorph S50, relaxed in r2SCAN+D3(BJ)
  FREE ENERGIE OF THE ION-ELECTRON SYSTEM (eV)
  ---------------------------------------------------
  free  energy   TOTEN  =      -211.59378119 eV
  energy  without entropy=     -211.57010104  energy(sigma->0) =     -211.58194111
 Edisp (eV)   -2.12644
  in kB      -6.48327    -6.34027    -5.69094    -0.02872     0.19295    -0.00107
  external pressure =       -6.17 kB  Pullay stress =        0.00 kB
 VOLUME and BASIS-vectors are now :
 -----------------------------------------------------------------------------
  energy-cutoff  :      600.00
  volume of cell :      423.75
      direct lattice vectors                 reciprocal lattice vectors
     3.311299009  0.000505589  0.000015471     0.301996206  0.000081422  0.014349394
    -0.001145518  4.821148496 -0.003247903    -0.000031750  0.207430738  0.016757668
    -1.260726255 -2.144704248 26.545314303    -0.000000180  0.000025380  0.037673474
  length of vectors
     3.311299048  4.821149726 26.661637205     0.302336931  0.208106539  0.037673482

VASP's OUTCAR for polymorph S50, relaxed in r2SCAN+D4
  FREE ENERGIE OF THE ION-ELECTRON SYSTEM (eV)
  ---------------------------------------------------
  free  energy   TOTEN  =      -210.86586051 eV
  energy  without entropy=     -210.84215201  energy(sigma->0) =     -210.85400626
  Edisp (eV):   -1.38236
  in kB      -6.39057    -6.26133    -5.74434     0.03175     0.22411     0.00496
  external pressure =       -6.13 kB  Pullay stress =        0.00 kB
 VOLUME and BASIS-vectors are now :
 -----------------------------------------------------------------------------
  energy-cutoff  :      600.00
  volume of cell :      430.62
      direct lattice vectors                 reciprocal lattice vectors
     3.320392727  0.000567536 -0.000979490     0.301173392  0.000083222  0.014280177
    -0.001060593  4.831735706 -0.005790259    -0.000030458  0.206984945  0.016680056
    -1.272225435 -2.163452894 26.844240485     0.000010983  0.000044649  0.037256058
  length of vectors
     3.320392920  4.831739292 26.961311786     0.301511762  0.207655948  0.037256086

VASP's OUTCAR for polymorph S50, relaxed in r2SCAN+rVV10
  FREE ENERGIE OF THE ION-ELECTRON SYSTEM (eV)
  ---------------------------------------------------
  free  energy   TOTEN  =      -206.90716681 eV
  energy  without entropy=     -206.88340881  energy(sigma->0) =     -206.89528781
  in kB      -5.92454    -5.49488    -4.74209    -0.00334     0.26096    -0.04974
  external pressure =       -5.39 kB  Pullay stress =        0.00 kB
 VOLUME and BASIS-vectors are now :
 -----------------------------------------------------------------------------
  energy-cutoff  :      600.00
  volume of cell :      429.10
      direct lattice vectors                 reciprocal lattice vectors
     3.323386844  0.000122594 -0.000171551     0.300898593  0.000154499  0.014243526
    -0.002066529  4.833222920 -0.008769722    -0.000006800  0.206930554  0.016136071
    -1.263667771 -2.083458596 26.717944863     0.000001930  0.000067923  0.037433416
  length of vectors
     3.323386851  4.833231318 26.828832134     0.301235564  0.207558731  0.037433478

VASP's OUTCAR for polymorph S170, relaxed in r2SCAN+D3(BJ)
  FREE ENERGIE OF THE ION-ELECTRON SYSTEM (eV)
  ---------------------------------------------------
  free  energy   TOTEN  =      -211.21136371 eV
  energy  without entropy=     -211.18662148  energy(sigma->0) =     -211.19899259
 Edisp (eV)   -2.01351
  in kB      -5.55501    -7.82373    -5.25306     0.04971     0.52637     0.02487
  external pressure =       -6.21 kB  Pullay stress =        0.00 kB
 VOLUME and BASIS-vectors are now :
 -----------------------------------------------------------------------------
  energy-cutoff  :      600.00
  volume of cell :      445.33
      direct lattice vectors                 reciprocal lattice vectors
     3.248423010  0.000192981  0.001345453     0.307840494  0.000297282  0.002822922
    -0.005010682  5.222179472 -0.003531605    -0.000015594  0.191497800  0.010182227
    -0.239390778 -1.395912072 26.252642473    -0.000015779  0.000025746  0.038092629
  length of vectors
     3.248423294  5.222183070 26.290818079     0.307853581  0.191768312  0.038092641

VASP's OUTCAR for polymorph S170, relaxed in r2SCAN+D4
  FREE ENERGIE OF THE ION-ELECTRON SYSTEM (eV)
  ---------------------------------------------------
  free  energy   TOTEN  =      -210.51265978 eV
  energy  without entropy=     -210.48788282  energy(sigma->0) =     -210.50027130
  Edisp (eV):   -1.30689
  in kB      -5.17613    -7.28939    -5.17962    -0.01253     0.44212     0.00198
  external pressure =       -5.88 kB  Pullay stress =        0.00 kB
 VOLUME and BASIS-vectors are now :
 -----------------------------------------------------------------------------
  energy-cutoff  :      600.00
  volume of cell :      448.43
      direct lattice vectors                 reciprocal lattice vectors
     3.256137766  0.000124267  0.000622086     0.307111750  0.000302115  0.002884056
    -0.005133756  5.232586774 -0.001458696    -0.000009219  0.191112866  0.010080109
    -0.245801915 -1.388235762 26.319898061    -0.000007259  0.000010585  0.037994559
  length of vectors
     3.256137828  5.232589495 26.357629845     0.307125440  0.191378516  0.037994561

VASP's OUTCAR for polymorph S170, relaxed in r2SCAN+rVV10
  FREE ENERGIE OF THE ION-ELECTRON SYSTEM (eV)
  ---------------------------------------------------
  free  energy   TOTEN  =      -206.56076119 eV
  energy  without entropy=     -206.53581473  energy(sigma->0) =     -206.54828796
  in kB      -5.46460    -7.37473    -5.42248    -0.00958     0.47991     0.00932
  external pressure =       -6.09 kB  Pullay stress =        0.00 kB
 VOLUME and BASIS-vectors are now :
 -----------------------------------------------------------------------------
  energy-cutoff  :      600.00
  volume of cell :      449.00
      direct lattice vectors                 reciprocal lattice vectors
     3.257503550  0.000075956  0.001452474     0.306982169  0.000318587  0.003078843
    -0.005458890  5.235551553  0.002534353    -0.000008964  0.190996937  0.010116739
    -0.262584389 -1.394438657 26.325792312    -0.000016936 -0.000018405  0.037984418
  length of vectors
     3.257503875  5.235555013 26.364004829     0.306997773  0.191264682  0.037984426

VASP's OUTCAR for polymorph S31, relaxed in r2SCAN+D3(BJ)
  FREE ENERGIE OF THE ION-ELECTRON SYSTEM (eV)
  ---------------------------------------------------
  free  energy   TOTEN  =      -211.90856564 eV
  energy  without entropy=     -211.88532155  energy(sigma->0) =     -211.89694359
 Edisp (eV)   -2.19325
  in kB      -5.13522    -7.55000    -6.98425     0.02622    -0.06675     0.07632
  external pressure =       -6.56 kB  Pullay stress =        0.00 kB
 VOLUME and BASIS-vectors are now :
 -----------------------------------------------------------------------------
  energy-cutoff  :      600.00
  volume of cell :      403.41
      direct lattice vectors                 reciprocal lattice vectors
     3.222778931 -0.000057629  0.002710074     0.310287939  0.000113495  0.003901495
    -0.001780764  5.041979103 -0.005047101    -0.000002613  0.198342148  0.007325340
    -0.311836529 -0.916943066 24.827195126    -0.000033871  0.000040308  0.040279476
  length of vectors
     3.222780071  5.041981943 24.846079056     0.310312487  0.198477375  0.040279510

VASP's OUTCAR for polymorph S31, relaxed in r2SCAN+D4
  FREE ENERGIE OF THE ION-ELECTRON SYSTEM (eV)
  ---------------------------------------------------
  free  energy   TOTEN  =      -211.21068641 eV
  energy  without entropy=     -211.18729644  energy(sigma->0) =     -211.19899143
  Edisp (eV):   -1.48212
  in kB      -6.64151    -6.31805    -6.57746    -0.01248    -0.08710     0.01815
  external pressure =       -6.51 kB  Pullay stress =        0.00 kB
 VOLUME and BASIS-vectors are now :
 -----------------------------------------------------------------------------
  energy-cutoff  :      600.00
  volume of cell :      407.18
      direct lattice vectors                 reciprocal lattice vectors
     3.239576513  0.000455325  0.000434409     0.308681782  0.000068664  0.003952853
    -0.001089092  5.041277885 -0.002522147    -0.000028856  0.198366037  0.007273967
    -0.319070186 -0.914301241 24.932351794    -0.000005381  0.000020065  0.040109198
  length of vectors
     3.239576574  5.041278634 24.951150646     0.308707098  0.198499360  0.040109203

VASP's OUTCAR for polymorph S31, relaxed in r2SCAN+rVV10
  FREE ENERGIE OF THE ION-ELECTRON SYSTEM (eV)
  ---------------------------------------------------
  free  energy   TOTEN  =      -207.21024201 eV
  energy  without entropy=     -207.18708285  energy(sigma->0) =     -207.19866243
  in kB      -4.71263    -6.93446    -6.29009     0.05215    -0.13121     0.04506
  external pressure =       -5.98 kB  Pullay stress =        0.00 kB
 VOLUME and BASIS-vectors are now :
 -----------------------------------------------------------------------------
  energy-cutoff  :      600.00
  volume of cell :      407.13
      direct lattice vectors                 reciprocal lattice vectors
     3.232936495 -0.000471653  0.001888450     0.309313794  0.000054752  0.004327512
    -0.000960578  5.053336072  0.004723648     0.000024614  0.197882270  0.007284717
    -0.348477791 -0.917326050 24.919450349    -0.000023445 -0.000037514  0.040127587
  length of vectors
     3.232937081  5.053338371 24.938763593     0.309344070  0.198016314  0.040127612

VASP's OUTCAR for polymorph S43, relaxed in r2SCAN+D3(BJ)
  FREE ENERGIE OF THE ION-ELECTRON SYSTEM (eV)
  ---------------------------------------------------
  free  energy   TOTEN  =      -211.73742918 eV
  energy  without entropy=     -211.72273550  energy(sigma->0) =     -211.73008234
 Edisp (eV)   -2.03362
  in kB      -6.45772    -6.27632    -5.85342    -0.00476     0.11345    -0.00588
  external pressure =       -6.20 kB  Pullay stress =        0.00 kB
 VOLUME and BASIS-vectors are now :
 -----------------------------------------------------------------------------
  energy-cutoff  :      600.00
  volume of cell :      430.77
      direct lattice vectors                 reciprocal lattice vectors
     3.133136011  0.000011064 -0.001153484     0.319162379 -0.000233321 -0.018084109
     0.003553994  5.639596940 -0.010038275    -0.000001399  0.177313899 -0.002100028
     1.381499618  0.288733905 24.378051541     0.000015101  0.000073002  0.041018785
  length of vectors
     3.133136223  5.639606993 24.418871911     0.319674387  0.177326335  0.041018853

VASP's OUTCAR for polymorph S43, relaxed in r2SCAN+D4
  FREE ENERGIE OF THE ION-ELECTRON SYSTEM (eV)
  ---------------------------------------------------
  free  energy   TOTEN  =      -211.05588518 eV
  energy  without entropy=     -211.04040144  energy(sigma->0) =     -211.04814331
  Edisp (eV):   -1.33870
  in kB      -6.02276    -6.05051    -5.83999     0.00386     0.35463    -0.04078
  external pressure =       -5.97 kB  Pullay stress =        0.00 kB
 VOLUME and BASIS-vectors are now :
 -----------------------------------------------------------------------------
  energy-cutoff  :      600.00
  volume of cell :      436.50
      direct lattice vectors                 reciprocal lattice vectors
     3.140233978  0.000003037 -0.000691285     0.318443642 -0.000209294 -0.018017046
     0.003344412  5.652940446 -0.006555967    -0.000000542  0.176897131 -0.001686219
     1.391365620  0.234392249 24.589073658     0.000008952  0.000047159  0.040667514
  length of vectors
     3.140234054  5.652945237 24.629522557     0.318952992  0.176905168  0.040667542

VASP's OUTCAR for polymorph S43, relaxed in r2SCAN+rVV10
  FREE ENERGIE OF THE ION-ELECTRON SYSTEM (eV)
  ---------------------------------------------------
  free  energy   TOTEN  =      -207.08738272 eV
  energy  without entropy=     -207.07269511  energy(sigma->0) =     -207.08003892
  in kB      -5.62247    -6.73374    -6.57646    -0.00953     0.04622    -0.01546
  external pressure =       -6.31 kB  Pullay stress =        0.00 kB
 VOLUME and BASIS-vectors are now :
 -----------------------------------------------------------------------------
  energy-cutoff  :      600.00
  volume of cell :      435.05
      direct lattice vectors                 reciprocal lattice vectors
     3.137165314  0.000053284 -0.001384786     0.318750944 -0.000189829 -0.018490606
     0.003326566  5.659283801 -0.000754502    -0.000003841  0.176700553 -0.001903360
     1.421605827  0.263976566 24.503689958     0.000018014  0.000005430  0.040809077
  length of vectors
     3.137165620  5.659284829 24.546312723     0.319286866  0.176710804  0.040809081

VASP's OUTCAR for polymorph S34, relaxed in r2SCAN+D3(BJ)
  FREE ENERGIE OF THE ION-ELECTRON SYSTEM (eV)
  ---------------------------------------------------
  free  energy   TOTEN  =      -211.88576061 eV
  energy  without entropy=     -211.86634740  energy(sigma->0) =     -211.87605400
 Edisp (eV)   -2.17627
  in kB      -7.14885    -6.61924    -6.82976     0.06349    -0.02762     0.26205
  external pressure =       -6.87 kB  Pullay stress =        0.00 kB
 VOLUME and BASIS-vectors are now :
 -----------------------------------------------------------------------------
  energy-cutoff  :      600.00
  volume of cell :      403.61
      direct lattice vectors                 reciprocal lattice vectors
     3.126470467  0.000319927 -0.000256174     0.319849062 -0.000474500 -0.005872861
     0.007618670  5.081640863  0.004357040    -0.000020431  0.196789936 -0.003585730
     0.467147194  0.462945988 25.404471179     0.000003229 -0.000033756  0.039363705
  length of vectors
     3.126470494  5.081648442 25.412982930     0.319903327  0.196822602  0.039363720

VASP's OUTCAR for polymorph S34, relaxed in r2SCAN+D4
  FREE ENERGIE OF THE ION-ELECTRON SYSTEM (eV)
  ---------------------------------------------------
  free  energy   TOTEN  =      -211.19192097 eV
  energy  without entropy=     -211.17268912  energy(sigma->0) =     -211.18230505
  Edisp (eV):   -1.47296
  in kB      -5.70997    -6.91652    -6.59346     0.06760     0.60042     0.04030
  external pressure =       -6.41 kB  Pullay stress =        0.00 kB
 VOLUME and BASIS-vectors are now :
 -----------------------------------------------------------------------------
  energy-cutoff  :      600.00
  volume of cell :      406.89
      direct lattice vectors                 reciprocal lattice vectors
     3.127402114 -0.000000000  0.000000000     0.319754212 -0.000487216 -0.005925778
     0.007764200  5.095558491 -0.000000000     0.000000000  0.196249342 -0.003092342
     0.473795591  0.402326823 25.532870840     0.000000000  0.000000000  0.039165200
  length of vectors
     3.127402114  5.095564406 25.540435440     0.319809488  0.196273704  0.039165200

VASP's OUTCAR for polymorph S34, relaxed in r2SCAN+rVV10
  FREE ENERGIE OF THE ION-ELECTRON SYSTEM (eV)
  ---------------------------------------------------
  free  energy   TOTEN  =      -207.19408421 eV
  energy  without entropy=     -207.17488173  energy(sigma->0) =     -207.18448297
  in kB      -6.76960    -6.19762    -6.96434    -0.04943     0.21476     0.00754
  external pressure =       -6.64 kB  Pullay stress =        0.00 kB
 VOLUME and BASIS-vectors are now :
 -----------------------------------------------------------------------------
  energy-cutoff  :      600.00
  volume of cell :      408.14
      direct lattice vectors                 reciprocal lattice vectors
     3.135089972  0.000329598  0.000751883     0.318971606 -0.000531224 -0.005996424
     0.008527994  5.094518175  0.002310598    -0.000019876  0.196290888 -0.003170215
     0.481089767  0.412766708 25.554349246    -0.000009383 -0.000017733  0.039132745
  length of vectors
     3.135090079  5.094525836 25.562210177     0.319028408  0.196316487  0.039132750

VASP's OUTCAR for polymorph S23, relaxed in r2SCAN+D3(BJ)
  FREE ENERGIE OF THE ION-ELECTRON SYSTEM (eV)
  ---------------------------------------------------
  free  energy   TOTEN  =      -211.88369949 eV
  energy  without entropy=     -211.86951655  energy(sigma->0) =     -211.87660802
 Edisp (eV)   -2.15935
  in kB      -6.96451    -6.41034    -6.72229    -0.05399     0.21087    -0.22253
  external pressure =       -6.70 kB  Pullay stress =        0.00 kB
 VOLUME and BASIS-vectors are now :
 -----------------------------------------------------------------------------
  energy-cutoff  :      600.00
  volume of cell :      403.85
      direct lattice vectors                 reciprocal lattice vectors
     3.050029688  0.000072868  0.002724612     0.327852756  0.000558525  0.014431780
    -0.008582043  5.142209824 -0.004046931    -0.000006783  0.194470793  0.002392030
    -1.132875744 -0.316748426 25.748267735    -0.000034694  0.000030506  0.038836413
  length of vectors
     3.050030906  5.142218578 25.775124216     0.328170714  0.194485504  0.038836440

VASP's OUTCAR for polymorph S23, relaxed in r2SCAN+D4
  FREE ENERGIE OF THE ION-ELECTRON SYSTEM (eV)
  ---------------------------------------------------
  free  energy   TOTEN  =      -211.20166980 eV
  energy  without entropy=     -211.18773709  energy(sigma->0) =     -211.19470344
  Edisp (eV):   -1.46299
  in kB      -6.44131    -6.65429    -6.67783     0.01302     0.12804    -0.17915
  external pressure =       -6.59 kB  Pullay stress =        0.00 kB
 VOLUME and BASIS-vectors are now :
 -----------------------------------------------------------------------------
  energy-cutoff  :      600.00
  volume of cell :      408.94
      direct lattice vectors                 reciprocal lattice vectors
     3.053644398 -0.000069049  0.001752793     0.327469429  0.000545109  0.014176596
    -0.008368274  5.154085066 -0.004880047     0.000002831  0.194023428  0.002711132
    -1.124210439 -0.363041782 25.982433089    -0.000022091  0.000036405  0.038487095
  length of vectors
     3.053644902  5.154094170 26.009276762     0.327776601  0.194042369  0.038487119

VASP's OUTCAR for polymorph S23, relaxed in r2SCAN+rVV10
  FREE ENERGIE OF THE ION-ELECTRON SYSTEM (eV)
  ---------------------------------------------------
  free  energy   TOTEN  =      -207.19937080 eV
  energy  without entropy=     -207.18567302  energy(sigma->0) =     -207.19252191
  in kB      -5.89144    -5.85245    -6.41481     0.02496     0.17924     0.16626
  external pressure =       -6.05 kB  Pullay stress =        0.00 kB
 VOLUME and BASIS-vectors are now :
 -----------------------------------------------------------------------------
  energy-cutoff  :      600.00
  volume of cell :      406.89
      direct lattice vectors                 reciprocal lattice vectors
     3.054759692 -0.000376087 -0.002025671     0.327367245  0.000573398  0.013847323
    -0.009008044  5.155634930 -0.000526538     0.000025685  0.193962854  0.002722116
    -1.092217063 -0.362447817 25.836323555     0.000025667  0.000003998  0.038706338
  length of vectors
     3.054760387  5.155642826 25.861939629     0.327660481  0.193981956  0.038706347

VASP's OUTCAR for polymorph F2, relaxed in r2SCAN+D3(BJ)
  FREE ENERGIE OF THE ION-ELECTRON SYSTEM (eV)
  ---------------------------------------------------
  free  energy   TOTEN  =      -212.08673169 eV
  energy  without entropy=     -212.08668963  energy(sigma->0) =     -212.08671066
 Edisp (eV)   -2.04197
  in kB      -6.78781    -6.87626    -6.22332    -0.04661     0.09816     0.05457
  external pressure =       -6.63 kB  Pullay stress =        0.00 kB
 VOLUME and BASIS-vectors are now :
 -----------------------------------------------------------------------------
  energy-cutoff  :      600.00
  volume of cell :      376.52
      direct lattice vectors                 reciprocal lattice vectors
     4.463185405 -0.000500244 -0.001611604     0.224034238 -0.100174053 -0.027022233
     2.231010202  4.991512056 -0.007302353     0.000023484  0.200333773  0.002853317
     1.930640095 -0.240923573 16.899557038     0.000021375  0.000077012  0.059171805
  length of vectors
     4.463185724  5.467417347 17.011185832     0.246893462  0.200354093  0.059171859

VASP's OUTCAR for polymorph F2, relaxed in r2SCAN+D4
  FREE ENERGIE OF THE ION-ELECTRON SYSTEM (eV)
  ---------------------------------------------------
  free  energy   TOTEN  =      -211.48982966 eV
  energy  without entropy=     -211.48977503  energy(sigma->0) =     -211.48980235
  Edisp (eV):   -1.42302
  in kB      -6.59526    -6.76345    -6.20975    -0.01609     0.12125     0.05934
  external pressure =       -6.52 kB  Pullay stress =        0.00 kB
 VOLUME and BASIS-vectors are now :
 -----------------------------------------------------------------------------
  energy-cutoff  :      600.00
  volume of cell :      383.83
      direct lattice vectors                 reciprocal lattice vectors
     4.472453433 -0.000780149 -0.001084916     0.223567009 -0.099848989 -0.026792937
     2.234863722  5.005617845 -0.006124114     0.000035558  0.199763254  0.002935201
     1.941842534 -0.252238020 17.143235765     0.000014161  0.000065043  0.058331398
  length of vectors
     4.472453633  5.481866777 17.254706863     0.246312585  0.199784820  0.058331436
